# A search under pressure: Ba4Ti3Si3

DFT here is VASP in r²SCAN+rVV10.

S1 at 5 GPa, as DFT relaxed it:
P4/nmm (origin choice 1); a 4.380, b 4.380, c 26.362, α 90.0, β 90.0, γ 90.0
Ba 2c 0.500 0.000 0.953
Ba 2c 0.500 0.000 0.399
Ba 2c 0.500 0.000 0.677
Ba 2c 0.500 0.000 0.120
Ti 2b 0.500 0.500 0.500
Ti 4f 0.000 0.000 0.221
Si 2c 0.500 0.000 0.272
Si 2c 0.500 0.000 0.829
Si 2c 0.500 0.000 0.550
Ba has 8 to 13 neighbours at 3.27–4.38 Å; Ti has 12 neighbours at 2.55–3.47 Å; Si has 9 neighbours at 2.55–3.39 Å.

VASP's OSZICAR for S1 at 5 GPa, and the stress from its OUTCAR, to which the script adds a correction for the finite basis (the Pulay stress):
DAV:  30    -0.366319354403E+03    0.47807E-03   -0.81985E-05 12990   0.457E-02    0.219E+00
DAV:  31    -0.366316530012E+03    0.28244E-02   -0.38095E-04 11265   0.756E-02    0.217E+00
DAV:  32    -0.366312777075E+03    0.37529E-02   -0.32985E-03 11550   0.302E-01    0.214E+00
DAV:  33    -0.366312872067E+03   -0.94991E-04   -0.55452E-04 13290   0.134E-01    0.216E+00
DAV:  34    -0.366313877527E+03   -0.10055E-02   -0.17707E-04 11700   0.781E-02    0.217E+00
DAV:  35    -0.366315217654E+03   -0.13401E-02   -0.30831E-04 11685   0.616E-02    0.218E+00
DAV:  36    -0.366315899298E+03   -0.68164E-03   -0.12169E-04 12270   0.468E-02    0.219E+00
DAV:  37    -0.366316079207E+03   -0.17991E-03   -0.97936E-06  6330   0.314E-02    0.220E+00
DAV:  38    -0.366316410858E+03   -0.33165E-03   -0.17850E-03 11700   0.197E-01    0.227E+00
DAV:  39    -0.366316351497E+03    0.59361E-04   -0.32017E-04 13455   0.965E-02    0.230E+00
DAV:  40    -0.366316545194E+03   -0.19370E-03   -0.37646E-05  8865   0.434E-02    0.231E+00
DAV:  41    -0.366316775801E+03   -0.23061E-03   -0.12225E-05  7305   0.318E-02    0.232E+00
DAV:  42    -0.366317090354E+03   -0.31455E-03   -0.13782E-05  6855   0.307E-02    0.233E+00
DAV:  43    -0.366317237173E+03   -0.14682E-03   -0.61923E-06  5310   0.300E-02    0.233E+00
DAV:  44    -0.366317382820E+03   -0.14565E-03   -0.47744E-06  5100   0.278E-02    0.234E+00
DAV:  45    -0.366317532490E+03   -0.14967E-03   -0.56929E-05  9945   0.457E-02    0.234E+00
DAV:  46    -0.366316399035E+03    0.11335E-02   -0.71670E-05 11220   0.464E-02    0.232E+00
DAV:  47    -0.366337779800E+03   -0.21381E-01   -0.58574E-01 12405   0.390E+00    0.556E+00
DAV:  48    -0.366337684910E+03    0.94891E-04   -0.11656E-01 12000   0.175E+00    0.568E+00
DAV:  49    -0.366344001613E+03   -0.63167E-02   -0.76995E-03 14085   0.575E-01    0.578E+00
DAV:  50    -0.366344469622E+03   -0.46801E-03   -0.83787E-04 13695   0.219E-01    0.580E+00
DAV:  51    -0.366347405561E+03   -0.29359E-02   -0.38002E-04 12615   0.108E-01    0.577E+00
DAV:  52    -0.366409028541E+03   -0.61623E-01   -0.48609E-02 11670   0.117E+00    0.622E+00
DAV:  53    -0.366404354460E+03    0.46741E-02   -0.68286E-03 12840   0.476E-01    0.625E+00
DAV:  54    -0.366406184649E+03   -0.18302E-02   -0.57778E-04 13050   0.157E-01    0.629E+00
DAV:  55    -0.366410103459E+03   -0.39188E-02   -0.38113E-04 12315   0.105E-01    0.631E+00
DAV:  56    -0.366404123993E+03    0.59795E-02   -0.26362E-04 11910   0.105E-01    0.626E+00
DAV:  57    -0.366483304412E+03   -0.79180E-01   -0.53410E-02 11910   0.121E+00    0.651E+00
DAV:  58    -0.366392508787E+03    0.90796E-01   -0.63336E-02 11925   0.134E+00    0.570E+00
DAV:  59    -0.366330673405E+03    0.61835E-01   -0.83706E-02 12330   0.131E+00    0.510E+00
DAV:  60    -0.366299436999E+03    0.31236E-01   -0.10361E-01 12570   0.145E+00    0.460E+00
DAV:  61    -0.366299318045E+03    0.11895E-03   -0.21116E-02 12930   0.698E-01    0.446E+00
DAV:  62    -0.366373503141E+03   -0.74185E-01   -0.46575E-01 12450   0.348E+00    0.441E+00
DAV:  63    -0.366400673335E+03   -0.27170E-01   -0.15304E-01 12240   0.180E+00    0.436E+00
DAV:  64    -0.366396630495E+03    0.40428E-02   -0.91474E-03 13845   0.715E-01    0.426E+00
DAV:  65    -0.366383400785E+03    0.13230E-01   -0.20245E-03 12615   0.291E-01    0.413E+00
DAV:  66    -0.366375372550E+03    0.80282E-02   -0.23212E-03 12345   0.202E-01    0.403E+00
DAV:  67    -0.366319483452E+03    0.55889E-01   -0.25924E-01 12465   0.243E+00    0.345E+00
DAV:  68    -0.366326155785E+03   -0.66723E-02   -0.48081E-02 12735   0.111E+00    0.355E+00
DAV:  69    -0.366326990928E+03   -0.83514E-03   -0.28265E-03 13110   0.335E-01    0.353E+00
DAV:  70    -0.366326017371E+03    0.97356E-03   -0.14802E-03 12495   0.208E-01    0.343E+00
DAV:  71    -0.366324901888E+03    0.11155E-02   -0.10538E-02 12600   0.519E-01    0.336E+00
DAV:  72    -0.366372833782E+03   -0.47932E-01   -0.19580E-01 12675   0.226E+00    0.443E+00
DAV:  73    -0.366356555887E+03    0.16278E-01   -0.21022E-02 12525   0.933E-01    0.410E+00
DAV:  74    -0.366357269814E+03   -0.71393E-03   -0.30248E-03 12870   0.342E-01    0.400E+00
DAV:  75    -0.366324202240E+03    0.33068E-01   -0.27428E-02 12180   0.828E-01    0.319E+00
DAV:  76    -0.366308108905E+03    0.16093E-01   -0.35472E-02 12675   0.901E-01    0.270E+00
DAV:  77    -0.366300887917E+03    0.72210E-02   -0.15501E-02 13200   0.600E-01    0.235E+00
DAV:  78    -0.366297421381E+03    0.34665E-02   -0.79825E-03 12870   0.455E-01    0.201E+00
DAV:  79    -0.366297274371E+03    0.14701E-03   -0.19321E-03 12300   0.231E-01    0.188E+00
DAV:  80    -0.366294611437E+03    0.26629E-02   -0.13927E-02 10860   0.512E-01    0.105E+00
DAV:  81    -0.366293422865E+03    0.11886E-02   -0.50286E-03 13170   0.431E-01    0.738E-01
DAV:  82    -0.366292547892E+03    0.87497E-03   -0.40705E-03 12435   0.277E-01    0.339E-01
DAV:  83    -0.366292601483E+03   -0.53591E-04   -0.15304E-03 13245   0.186E-01    0.184E-01
DAV:  84    -0.366292608617E+03   -0.71338E-05   -0.34305E-04 10965   0.949E-02    0.141E-01
DAV:  85    -0.366292579212E+03    0.29405E-04   -0.38851E-05  9435   0.425E-02    0.120E-01
DAV:  86    -0.366292514821E+03    0.64392E-04   -0.24247E-04 12045   0.715E-02    0.440E-02
DAV:  87    -0.366292519296E+03   -0.44758E-05   -0.67818E-05 11160   0.398E-02    0.345E-02
DAV:  88    -0.366292519453E+03   -0.15631E-06   -0.44394E-06  6120   0.230E-02
   1 F= -.36629252E+03 E0= -.36623898E+03  d E =-.107074E+00
  in kB      47.32835    47.32835    47.51196     0.00000     0.00000    -0.00000
  external pressure =       47.39 kB  Pullay stress =        0.00 kB

S3 at 5 GPa, as DFT relaxed it:
P4/nmm (origin choice 1); a 4.344, b 4.344, c 26.858, α 90.0, β 90.0, γ 90.0
Ba 2c 0.500 0.000 0.180
Ba 2c 0.500 0.000 0.463
Ba 2c 0.000 0.500 0.101
Ba 2c 0.500 0.000 0.739
Ti 4f 0.500 0.500 0.361
Ti 2a 0.500 0.500 0.000
Si 2c 0.500 0.000 0.588
Si 2c 0.000 0.500 0.948
Si 2c 0.000 0.500 0.691
Ba has 12 or 17 neighbours at 3.34–4.34 Å; Ti has 12 neighbours at 2.56–3.50 Å; Si has 9 neighbours at 2.56–3.47 Å.

VASP's OSZICAR for S3 at 5 GPa, and the stress from its OUTCAR, to which the script adds a correction for the finite basis (the Pulay stress):
       N       E                     dE             d eps       ncg     rms          rms(c)
DAV:   1    -0.375529453572E+03   -0.37553E+03   -0.23088E+01 10976   0.271E+01    0.146E+01
DAV:   2    -0.732226487958E+03   -0.35670E+03   -0.72166E+02 11416   0.923E+01    0.655E+01
DAV:   3    -0.362846805557E+03    0.36938E+03   -0.37977E+02 13096   0.154E+02    0.389E+01
DAV:   4    -0.349309521212E+03    0.13537E+02   -0.97095E+01 12272   0.452E+01    0.800E+00
DAV:   5    -0.360436036679E+03   -0.11127E+02   -0.76666E+01 12328   0.404E+01    0.731E+00
DAV:   6    -0.362973402647E+03   -0.25374E+01   -0.41455E+01 12712   0.276E+01    0.413E+00
DAV:   7    -0.364865141629E+03   -0.18917E+01   -0.17923E+01 12360   0.174E+01    0.247E+00
DAV:   8    -0.365625781450E+03   -0.76064E+00   -0.75201E+00 11856   0.114E+01    0.199E+00
DAV:   9    -0.366068741842E+03   -0.44296E+00   -0.33020E+00 12208   0.717E+00    0.246E+00
DAV:  10    -0.366079222254E+03   -0.10480E-01   -0.15703E+00 11832   0.496E+00    0.135E+00
DAV:  11    -0.366132211488E+03   -0.52989E-01   -0.65648E-01 11640   0.311E+00    0.639E-01
DAV:  12    -0.366174678967E+03   -0.42467E-01   -0.32938E-01 11896   0.216E+00    0.985E-01
DAV:  13    -0.366167641442E+03    0.70375E-02   -0.15953E-01 12008   0.142E+00    0.231E-01
DAV:  14    -0.366175257343E+03   -0.76159E-02   -0.63505E-02 11752   0.786E-01    0.122E-01
DAV:  15    -0.366178337896E+03   -0.30806E-02   -0.29287E-02 12528   0.518E-01    0.112E-01
DAV:  16    -0.366179914743E+03   -0.15768E-02   -0.14425E-02  9754   0.315E-01    0.121E-01
DAV:  17    -0.366180492392E+03   -0.57765E-03   -0.81188E-03 11406   0.258E-01    0.445E-02
DAV:  18    -0.366180857741E+03   -0.36535E-03   -0.35908E-03 10128   0.162E-01    0.251E-02
DAV:  19    -0.366181017663E+03   -0.15992E-03   -0.16424E-03  7726   0.105E-01    0.187E-02
DAV:  20    -0.366181093119E+03   -0.75456E-04   -0.76738E-04  7274   0.704E-02    0.118E-02
DAV:  21    -0.366181130825E+03   -0.37706E-04   -0.35512E-04  6668   0.521E-02    0.156E-02
DAV:  22    -0.366181144118E+03   -0.13292E-04   -0.17408E-04  6502   0.422E-02    0.407E-03
DAV:  23    -0.366181152460E+03   -0.83423E-05   -0.79621E-05  6486   0.314E-02    0.208E-03
DAV:  24    -0.366181156158E+03   -0.36977E-05   -0.37827E-05  6456   0.274E-02
   1 F= -.36618116E+03 E0= -.36612885E+03  d E =-.104608E+00
  in kB      44.53139    44.53139    46.20798     0.00000     0.00000     0.00000
  external pressure =       45.09 kB  Pullay stress =        0.00 kB

S5 at 5 GPa, as DFT relaxed it:
P4mm; a 4.274, b 4.274, c 55.757, α 90.0, β 90.0, γ 90.0
Ba 1a 0.000 0.000 0.464
Ba 1a 0.000 0.000 0.187
Ba 1a 0.000 0.000 0.326
Ba 1a 0.000 0.000 0.049
Ba 1b 0.500 0.500 0.289
Ba 1b 0.500 0.500 0.013
Ba 1b 0.500 0.500 0.426
Ba 1b 0.500 0.500 0.150
Ba 1a 0.000 0.000 0.968
Ba 1b 0.500 0.500 0.726
Ba 1a 0.000 0.000 0.829
Ba 1b 0.500 0.500 0.588
Ba 1b 0.500 0.500 0.507
Ba 1a 0.000 0.000 0.550
Ba 1b 0.500 0.500 0.931
Ba 1a 0.000 0.000 0.689
Ti 2c 0.000 0.500 0.238
Ti 2c 0.500 0.000 0.099
Ti 2c 0.500 0.000 0.376
Ti 2c 0.500 0.000 0.776
Ti 2c 0.000 0.500 0.638
Ti 2c 0.500 0.000 0.882
Si 1a 0.000 0.000 0.125
Si 1a 0.000 0.000 0.402
Si 1b 0.500 0.500 0.073
Si 1b 0.500 0.500 0.350
Si 1a 0.000 0.000 0.264
Si 1b 0.500 0.500 0.212
Si 1b 0.500 0.500 0.664
Si 1a 0.000 0.000 0.907
Si 1a 0.000 0.000 0.612
Si 1b 0.500 0.500 0.857
Si 1b 0.500 0.500 0.801
Si 1a 0.000 0.000 0.750
Ba has 12 to 20 neighbours at 3.30–4.52 Å; Ti has 12 neighbours at 2.55–3.65 Å; Si has 8 or 9 neighbours at 2.55–3.46 Å.

VASP's OSZICAR for S5 at 5 GPa, and the stress from its OUTCAR, to which the script adds a correction for the finite basis (the Pulay stress):
       N       E                     dE             d eps       ncg     rms          rms(c)
DAV:   1    -0.168093644166E+04   -0.16809E+04   -0.38099E+03 11580   0.111E+02    0.124E+02
DAV:   2    -0.869022215510E+03    0.81191E+03   -0.24950E+03 11970   0.307E+02    0.907E+01
DAV:   3    -0.668193712580E+03    0.20083E+03   -0.22949E+03 12135   0.210E+02    0.574E+01
DAV:   4    -0.790061089506E+03   -0.12187E+03   -0.17589E+03 12885   0.123E+02    0.453E+01
DAV:   5    -0.735269753680E+03    0.54791E+02   -0.58991E+02 12525   0.125E+02    0.315E+01
DAV:   6    -0.733995844124E+03    0.12739E+01   -0.13367E+02 12660   0.336E+01    0.253E+01
DAV:   7    -0.733061617251E+03    0.93423E+00   -0.58421E+01 12285   0.301E+01    0.204E+01
DAV:   8    -0.733588607860E+03   -0.52699E+00   -0.31634E+01 12165   0.184E+01    0.181E+01
DAV:   9    -0.732330358021E+03    0.12582E+01   -0.18825E+01 11730   0.130E+01    0.112E+01
DAV:  10    -0.733651248616E+03   -0.13209E+01   -0.18921E+01 11115   0.143E+01    0.102E+01
DAV:  11    -0.733465963565E+03    0.18529E+00   -0.22139E+01 12285   0.139E+01    0.815E+00
DAV:  12    -0.732512053868E+03    0.95391E+00   -0.72059E+00 11775   0.679E+00    0.564E+00
DAV:  13    -0.732597457674E+03   -0.85404E-01   -0.63500E+00 11820   0.629E+00    0.547E+00
DAV:  14    -0.732382670093E+03    0.21479E+00   -0.18051E+00 12300   0.417E+00    0.398E+00
DAV:  15    -0.732372262087E+03    0.10408E-01   -0.16031E+00 11460   0.364E+00    0.314E+00
DAV:  16    -0.732283793570E+03    0.88469E-01   -0.60078E-01 11745   0.219E+00    0.208E+00
DAV:  17    -0.732236735909E+03    0.47058E-01   -0.29403E-01 11550   0.144E+00    0.742E-01
DAV:  18    -0.732244921100E+03   -0.81852E-02   -0.46997E-02 12255   0.724E-01    0.516E-01
DAV:  19    -0.732250491320E+03   -0.55702E-02   -0.55847E-02 11220   0.656E-01    0.705E-01
DAV:  20    -0.732245376522E+03    0.51148E-02   -0.35375E-02 11580   0.478E-01    0.376E-01
DAV:  21    -0.732246003273E+03   -0.62675E-03   -0.10140E-02 11580   0.259E-01    0.235E-01
DAV:  22    -0.732245415714E+03    0.58756E-03   -0.37104E-03 11205   0.179E-01    0.136E-01
DAV:  23    -0.732245468858E+03   -0.53144E-04   -0.17550E-03 12120   0.127E-01    0.729E-02
DAV:  24    -0.732245477607E+03   -0.87493E-05   -0.61685E-04 10470   0.814E-02    0.270E-02
DAV:  25    -0.732245518641E+03   -0.41033E-04   -0.22143E-04  7650   0.464E-02    0.299E-02
DAV:  26    -0.732245519359E+03   -0.71858E-06   -0.15427E-04  7110   0.510E-02    0.165E-02
DAV:  27    -0.732245516137E+03    0.32227E-05   -0.64043E-05  7170   0.374E-02
   1 F= -.73224552E+03 E0= -.73214997E+03  d E =-.191088E+00
  in kB      46.42463    46.42463    46.59782     0.00000     0.00000     0.00000
  external pressure =       46.48 kB  Pullay stress =        0.00 kB

Ti5Si3 at 5 GPa, as DFT relaxed it:
P63/mcm; a 7.365, b 7.365, c 5.033, α 90.0, β 90.0, γ 120.0
Ti 4d 0.333 0.667 0.000
Ti 6g 0.249 0.000 0.250
Si 6g 0.607 0.000 0.250
Ti has 14 or 15 neighbours at 2.52–3.17 Å; Si has 9 neighbours at 2.54–2.73 Å.

VASP's OSZICAR for Ti5Si3 at 5 GPa, and the stress from its OUTCAR, to which the script adds a correction for the finite basis (the Pulay stress):
       N       E                     dE             d eps       ncg     rms          rms(c)
DAV:   1    -0.214198389829E+03   -0.21420E+03   -0.39012E+00  6296   0.166E+01    0.448E+00
DAV:   2    -0.214194415240E+03    0.39746E-02   -0.42019E-01  7008   0.726E+00    0.308E+00
DAV:   3    -0.214233182869E+03   -0.38768E-01   -0.25349E-01  6928   0.503E+00    0.228E+00
DAV:   4    -0.214187891978E+03    0.45291E-01   -0.11193E-01  7152   0.374E+00    0.332E-01
DAV:   5    -0.214192919412E+03   -0.50274E-02   -0.27812E-02  6920   0.946E-01    0.153E-01
DAV:   6    -0.214193183704E+03   -0.26429E-03   -0.48393E-03  6880   0.366E-01    0.979E-02
DAV:   7    -0.214193179935E+03    0.37687E-05   -0.99200E-04  6960   0.233E-01    0.386E-02
DAV:   8    -0.214193223568E+03   -0.43632E-04   -0.35677E-04  6376   0.977E-02    0.147E-02
DAV:   9    -0.214193234886E+03   -0.11319E-04   -0.90150E-05  4288   0.539E-02    0.668E-03
DAV:  10    -0.214193238182E+03   -0.32960E-05   -0.31342E-05  3928   0.388E-02
   1 F= -.21419324E+03 E0= -.21417094E+03  d E =-.445889E-01
  in kB      36.35161    36.35161    38.99544    -0.00000     0.00000     0.00000
  external pressure =       37.23 kB  Pullay stress =        0.00 kB

Ba2Si at 5 GPa, as DFT relaxed it:
Pnma; a 7.271, b 5.301, c 9.879, α 90.0, β 90.0, γ 90.0
Ba 4c 0.483 0.250 0.809
Ba 4c 0.186 0.750 0.917
Si 4c 0.736 0.750 0.903
Ba has 9 or 11 neighbours at 3.19–4.12 Å; Si has 9 neighbours at 3.19–3.83 Å.

VASP's OSZICAR for Ba2Si at 5 GPa, and the stress from its OUTCAR, to which the script adds a correction for the finite basis (the Pulay stress):
       N       E                     dE             d eps       ncg     rms          rms(c)
DAV:   1    -0.258329821592E+03   -0.25833E+03   -0.47327E+00  5728   0.929E+00    0.369E+00
DAV:   2    -0.258177600414E+03    0.15222E+00   -0.41394E-01  7480   0.394E+00    0.218E+00
DAV:   3    -0.258162831027E+03    0.14769E-01   -0.34574E-01  6296   0.135E+00    0.105E+00
DAV:   4    -0.258157555552E+03    0.52755E-02   -0.50613E-02  6848   0.745E-01    0.708E-01
DAV:   5    -0.258158899410E+03   -0.13439E-02   -0.38105E-03  6328   0.249E-01    0.185E-01
DAV:   6    -0.258158146841E+03    0.75257E-03   -0.21219E-03  6528   0.135E-01    0.865E-02
DAV:   7    -0.258158218434E+03   -0.71593E-04   -0.83267E-04  7048   0.841E-02    0.451E-02
DAV:   8    -0.258158170861E+03    0.47573E-04   -0.13605E-04  6576   0.378E-02    0.171E-02
DAV:   9    -0.258158169163E+03    0.16977E-05   -0.14475E-05  4704   0.142E-02
   1 F= -.25815817E+03 E0= -.25815708E+03  d E =-.217897E-02
  in kB      49.95872    49.35079    49.18244    -0.00000     0.00000     0.00000
  external pressure =       49.50 kB  Pullay stress =        0.00 kB

Ba at 5 GPa, as DFT relaxed it:
Im-3m; a 4.456, b 4.456, c 4.456, α 90.0, β 90.0, γ 90.0
Ba 2a 0.000 0.000 0.000
Ba has 14 neighbours at 3.86–4.46 Å.

VASP's OSZICAR for Ba at 5 GPa, and the stress from its OUTCAR, to which the script adds a correction for the finite basis (the Pulay stress):
       N       E                     dE             d eps       ncg     rms          rms(c)
DAV:   1    -0.271207844203E+02   -0.27121E+02   -0.27926E-01  3904   0.174E+00    0.537E-01
DAV:   2    -0.271222992944E+02   -0.15149E-02   -0.41883E-03  5040   0.235E-01    0.302E-01
DAV:   3    -0.271227614450E+02   -0.46215E-03   -0.93330E-04  4816   0.103E-01    0.426E-02
DAV:   4    -0.271227967336E+02   -0.35289E-04   -0.37331E-05  4912   0.191E-02    0.297E-02
DAV:   5    -0.271227982265E+02   -0.14929E-05   -0.35250E-05  5136   0.175E-02    0.140E-02
DAV:   6    -0.271227989071E+02   -0.68058E-06   -0.11365E-06  5648   0.371E-03    0.471E-03
DAV:   7    -0.271228001546E+02   -0.12475E-05   -0.43439E-07  4816   0.208E-03    0.391E-04
DAV:   8    -0.271228002778E+02   -0.12325E-06   -0.17424E-08  3024   0.482E-04
   1 F= -.27122800E+02 E0= -.27118484E+02  d E =-.863336E-02
  in kB      48.51054    48.51054    48.51054    -0.00000    -0.00000    -0.00000
  external pressure =       48.51 kB  Pullay stress =        0.00 kB
